# Thermodynamic integration for F1-1: BaMgZnCd2O5

Its self-consistent runs, the preliminary ones and those for corrections included. Energies and band edges depend on the cutoff and k-points, and different programs and functionals share no zero
| Program | Functional | Cutoff (eV) | Cell | Å³/atom | k-points | Energy (eV) | Pressure (GPa) | Largest force (eV/Å) |
| --- | --- | --- | --- | --- | --- | --- | --- | --- |
| VASP | r2scan+rvv10 | 600 | Ba2Mg2Cd4Zn2O10 | 13.489 | 24 | −256.33875 | 0.099 | 0.0248 |
| VASP | r2scan+rvv10 | 600 | Ba4Mg4Cd8Zn4O20 | 16.280 | 5 | −494.20503 | −3.382 | 4.3520 |
| VASP | r2scan+rvv10 | 600 | Ba4Mg4Cd8Zn4O20 | 14.678 | 6 | −500.32474 | 0.356 | 5.0830 |
| VASP | r2scan+rvv10 | 600 | Ba4Mg4Cd8Zn4O20 | 17.864 | 5 | −483.23423 | −1.184 | 10.1260 |
| VASP | r2scan+rvv10 | 600 | Ba4Mg4Cd8Zn4O20 | 13.574 | 6 | −510.77000 | 0.088 | 1.6249 |
| VASP | r2scan+rvv10 | 600 | Ba4Mg4Cd8Zn4O20 | 20.641 | 5 | −477.11825 | −1.038 | 7.5860 |
| VASP | r2scan+rvv10 | 600 | Ba4Mg4Cd8Zn4O20 | 17.681 | 6 | −488.14098 | −2.783 | 4.2513 |
| VASP | r2scan+rvv10 | 600 | Ba4Mg4Cd8Zn4O20 | 14.783 | 5 | −500.60766 | −1.742 | 3.8480 |
| VASP | r2scan+rvv10 | 600 | Ba4Mg4Cd8Zn4O20 | 13.937 | 6 | −506.08269 | −0.498 | 3.7511 |
| VASP | r2scan+rvv10 | 600 | Ba4Mg4Cd8Zn4O20 | 18.595 | 5 | −486.68179 | −3.069 | 5.6786 |
| VASP | r2scan+rvv10 | 600 | Ba4Mg4Cd8Zn4O20 | 14.714 | 6 | −506.30116 | −4.546 | 3.3495 |
| VASP | r2scan+rvv10 | 600 | Ba4Mg4Cd8Zn4O20 | 14.175 | 5 | −508.98214 | −3.063 | 2.8333 |
| VASP | r2scan+rvv10 | 600 | Ba4Mg4Cd8Zn4O20 | 13.822 | 6 | −507.73316 | −0.087 | 3.4812 |
| VASP | r2scan+rvv10 | 600 | Ba4Mg4Cd8Zn4O20 | 17.848 | 5 | −482.39331 | −4.373 | 8.0503 |
